# A shear to the peak of the stress for S1: Mn3Sn2SO9

Its self-consistent runs, the preliminary ones and those for corrections included. Energies and band edges depend on the cutoff and k-points, and different programs and functionals share no zero. A gap that is reported also takes in k-points off these meshes
| Program | Functional | Cutoff (eV) | Cell | Å³/atom | k-points | Energy (eV) | Band edges on its mesh (eV) | Pressure (GPa) | Largest force (eV/Å) |
| --- | --- | --- | --- | --- | --- | --- | --- | --- | --- |
| Our DFT code | r2scan+rvv10 (spin) | 500 | Mn6Sn4S2O18 | 12.364 | 14 | −59610.62605 | 9.1912 11.0948 | −0.427 | 0.1361 |
| Our DFT code | r2scan+rvv10 (spin) | 500 | Mn6Sn4S2O18 | 12.311 | 14 | −59610.63498 | 9.2617 11.1727 | −0.003 | 0.0052 |
| Our DFT code | r2scan+rvv10 (spin) | 500 | Mn6Sn4S2O18 | 12.311 | 61 | −59610.63492 | 9.2644 11.1727 | −0.003 | 0.0052 |
| Our DFT code | r2scan+rvv10 (spin) | 500 | Mn6Sn4S2O18 | 12.311 | 26 | −59610.63069 | 9.2744 11.1657 | 0.013 | 0.0007 |
| Our DFT code | r2scan+rvv10 (spin) | 500 | Mn6Sn4S2O18 | 12.434 | 26 | −59610.60590 | 9.0939 10.9619 | −1.173 | 0.0015 |
| Our DFT code | r2scan+rvv10 (spin) | 500 | Mn6Sn4S2O18 | 12.434 | 26 | −59610.61087 | 9.0885 10.9589 | −1.079 | 0.0009 |
| Our DFT code | r2scan+rvv10 (spin) | 500 | Mn6Sn4S2O18 | 12.434 | 26 | −59610.61507 | 9.0906 10.9770 | −0.929 | 0.0024 |
| Our DFT code | r2scan+rvv10 (spin) | 500 | Mn6Sn4S2O18 | 12.311 | 26 | −59610.62393 | 9.2926 11.1600 | 0.012 | 0.0009 |
| Our DFT code | r2scan+rvv10 (spin) | 500 | Mn6Sn4S2O18 | 12.311 | 26 | −59610.62832 | 9.2827 11.1744 | 0.092 | 0.0011 |
| Our DFT code | r2scan+rvv10 (spin) | 500 | Mn6Sn4S2O18 | 12.313 | 26 | −59610.63081 | 9.2751 11.1638 | −0.001 | 0.0017 |
| Our DFT code | r2scan+rvv10 (spin) | 500 | Mn6Sn4S2O18 | 12.319 | 26 | −59610.57171 | 9.2937 11.1369 | 0.089 | 0.0028 |
| Our DFT code | r2scan+rvv10 (spin) | 500 | Mn6Sn4S2O18 | 12.334 | 26 | −59610.57243 | 9.2758 11.1179 | −0.004 | 0.0016 |
| Our DFT code | r2scan+rvv10 (spin) | 500 | Mn6Sn4S2O18 | 12.334 | 26 | −59610.57246 | 9.2764 11.1185 | −0.001 | 0.0013 |
| Our DFT code | r2scan+rvv10 (spin) | 500 | Mn6Sn4S2O18 | 12.362 | 26 | −59610.42989 | 9.3366 11.0371 | 0.048 | 0.0017 |
| Our DFT code | r2scan+rvv10 (spin) | 500 | Mn6Sn4S2O18 | 12.378 | 26 | −59610.43526 | 9.3279 11.0281 | −0.098 | 0.0013 |
| Our DFT code | r2scan+rvv10 (spin) | 500 | Mn6Sn4S2O18 | 12.367 | 26 | −59610.43536 | 9.3476 11.0470 | −0.014 | 0.0013 |
| Our DFT code | r2scan+rvv10 (spin) | 500 | Mn6Sn4S2O18 | 12.365 | 26 | −59610.43534 | 9.3508 11.0501 | 0.000 | 0.0009 |
| Our DFT code | r2scan+rvv10 (spin) | 500 | Mn6Sn4S2O18 | 12.396 | 26 | −59610.26811 | 9.4476 10.9443 | −0.333 | 0.0016 |
| Our DFT code | r2scan+rvv10 (spin) | 500 | Mn6Sn4S2O18 | 12.340 | 26 | −59610.27114 | 9.5190 11.0163 | 0.146 | 0.0009 |
| Our DFT code | r2scan+rvv10 (spin) | 500 | Mn6Sn4S2O18 | 12.353 | 26 | −59610.27363 | 9.5078 11.0015 | −0.003 | 0.0012 |
| Our DFT code | r2scan+rvv10 (spin) | 500 | Mn6Sn4S2O18 | 12.341 | 26 | −59610.02595 | 9.6217 10.9535 | 0.222 | 0.0009 |
| Our DFT code | r2scan+rvv10 (spin) | 500 | Mn6Sn4S2O18 | 12.377 | 26 | −59610.03718 | 9.5663 10.8937 | −0.004 | 0.0013 |
| Our DFT code | r2scan+rvv10 (spin) | 500 | Mn6Sn4S2O18 | 12.374 | 26 | −59610.03711 | 9.5724 10.8991 | −0.004 | 0.0018 |
| Our DFT code | r2scan+rvv10 (spin) | 500 | Mn6Sn4S2O18 | 12.396 | 26 | −59609.72867 | 9.7052 10.8490 | 0.844 | 0.0014 |
| Our DFT code | r2scan+rvv10 (spin) | 500 | Mn6Sn4S2O18 | 12.515 | 26 | −59610.08318 | 9.4481 10.7851 | −1.303 | 0.0009 |
| Our DFT code | r2scan+rvv10 (spin) | 500 | Mn6Sn4S2O18 | 12.543 | 26 | −59610.08130 | 9.4070 10.7576 | −1.389 | 0.0007 |
| Our DFT code | r2scan+rvv10 (spin) | 500 | Mn6Sn4S2O18 | 12.465 | 26 | −59610.13613 | 9.5314 10.8733 | −0.873 | 0.0008 |
| Our DFT code | r2scan+rvv10 (spin) | 500 | Mn6Sn4S2O18 | 12.387 | 26 | −59610.15060 | 9.6517 10.9960 | −0.278 | 0.0014 |
| Our DFT code | r2scan+rvv10 (spin) | 500 | Mn6Sn4S2O18 | 12.353 | 26 | −59610.15250 | 9.7031 11.0566 | 0.008 | 0.0013 |
| Our DFT code | r2scan+rvv10 (spin) | 500 | Mn6Sn4S2O18 | 12.350 | 26 | −59610.15278 | 9.7048 11.0649 | 0.031 | 0.0009 |
| Our DFT code | r2scan+rvv10 (spin) | 500 | Mn6Sn4S2O18 | 12.352 | 26 | −59610.15288 | 9.7003 11.0640 | 0.013 | 0.0015 |
| Our DFT code | r2scan+rvv10 (spin) | 500 | Mn6Sn4S2O18 | 12.353 | 26 | −59610.15294 | 9.6982 11.0624 | 0.000 | 0.0020 |
| Our DFT code | r2scan+rvv10 (spin) | 500 | Mn6Sn4S2O18 | 12.364 | 26 | −59610.16910 | 9.5391 10.9467 | −0.045 | 0.0008 |
| Our DFT code | r2scan+rvv10 (spin) | 500 | Mn6Sn4S2O18 | 12.357 | 26 | −59610.16899 | 9.5491 10.9565 | −0.001 | 0.0018 |
| Our DFT code | r2scan+rvv10 (spin) | 500 | Mn6Sn4S2O18 | 12.385 | 26 | −59609.87946 | 9.6543 10.8634 | 0.298 | 0.0020 |
| Our DFT code | r2scan+rvv10 (spin) | 500 | Mn6Sn4S2O18 | 12.427 | 26 | −59609.88870 | 9.6259 10.8097 | 0.180 | 0.0012 |
| Our DFT code | r2scan+rvv10 (spin) | 500 | Mn6Sn4S2O18 | 12.552 | 26 | −59610.19252 | 9.3843 10.7547 | −1.520 | 0.0012 |
| Our DFT code | r2scan+rvv10 (spin) | 500 | Mn6Sn4S2O18 | 12.481 | 26 | −59610.22806 | 9.5029 10.8612 | −1.024 | 0.0014 |
| Our DFT code | r2scan+rvv10 (spin) | 500 | Mn6Sn4S2O18 | 12.357 | 26 | −59610.21983 | 9.6996 11.0625 | 0.019 | 0.0014 |
| Our DFT code | r2scan+rvv10 (spin) | 500 | Mn6Sn4S2O18 | 12.295 | 26 | −59610.24860 | 9.8040 11.1557 | 0.461 | 0.0008 |
| Our DFT code | r2scan+rvv10 (spin) | 500 | Mn6Sn4S2O18 | 12.365 | 26 | −59610.25872 | 9.6926 11.0455 | −0.116 | 0.0023 |
| Our DFT code | r2scan+rvv10 (spin) | 500 | Mn6Sn4S2O18 | 12.352 | 26 | −59610.25839 | 9.7141 11.0674 | 0.001 | 0.0020 |
| Our DFT code | r2scan+rvv10 (spin) | 500 | Mn6Sn4S2O18 | 12.366 | 26 | −59610.10671 | 9.5595 10.9269 | −0.014 | 0.0021 |
| Our DFT code | r2scan+rvv10 (spin) | 500 | Mn6Sn4S2O18 | 12.383 | 26 | −59609.96066 | 9.5941 10.8735 | 0.050 | 0.0018 |
| Our DFT code | r2scan+rvv10 (spin) | 500 | Mn6Sn4S2O18 | 12.390 | 26 | −59609.96112 | 9.5868 10.8636 | 0.006 | 0.0011 |
